# Adsorption in HSE06 for S24: Zn4HI7

Its self-consistent runs, the preliminary ones and those for corrections included. Energies and band edges depend on the cutoff and k-points, and different programs and functionals share no zero. A gap that is reported also takes in k-points off these meshes
| Program | Functional | Cutoff (eV) | Cell | Å³/atom | k-points | Energy (eV) | Band edges on its mesh (eV) | Pressure (GPa) | Largest force (eV/Å) |
| --- | --- | --- | --- | --- | --- | --- | --- | --- | --- |
| Our DFT code | r2scan+rvv10 | 500 | Zn8H2I14 | 35.831 | 7 | −132004.96786 | 3.2025 6.6894 | −0.130 | 0.0225 |
| Our DFT code | r2scan+rvv10 | 500 | Zn8H2I14 | 35.595 | 7 | −132004.97118 | 3.2829 6.7879 | 0.000 | 0.0004 |
| Our DFT code | r2scan+rvv10 | 500 | Zn8H2I14 | 35.595 | 18 | −132004.97297 | 3.2828 6.7879 | −0.001 | 0.0009 |
| Our DFT code | r2scan+rvv10 | 500 | I14Zn8H2 | 73.119 | 4 | −132004.07987 | −1.8221 1.8764 | −0.028 | 0.0203 |
| Our DFT code | r2scan+rvv10 (spin) | 500 | I14Zn8H3 | 70.194 | 4 | −132018.15785 | −1.1837 0.9945 | 0.006 | 0.1479 |
| Our DFT code | r2scan+rvv10 (spin) | 500 | I14Zn8H3 | 70.194 | 4 | −132018.12655 | −0.9320 −0.0911 | −0.043 | 0.2116 |
| Our DFT code | r2scan+rvv10 (spin) | 500 | I14Zn8H3 | 70.194 | 4 | −132016.47314 |  | 0.155 | 0.6462 |
| Our DFT code | r2scan+rvv10 (spin) | 500 | I14Zn8H3 | 70.194 | 4 | −132016.48587 |  | 0.160 | 0.5887 |
| Our DFT code | r2scan+rvv10 | 500 | I14Zn8H3 | 70.194 | 4 | −132018.16959 | −1.2484 1.0056 | 0.038 | 0.1418 |
| Our DFT code | r2scan+rvv10 (spin) | 500 | I14Zn8H3 | 70.194 | 4 | −132018.13621 | −1.0267 −0.1929 | −0.005 | 0.2160 |
| Our DFT code | r2scan+rvv10 (spin) | 500 | I14Zn8H3 | 70.194 | 4 | −132017.26254 |  | 0.121 | 0.6635 |
| Our DFT code | r2scan+rvv10 (spin) | 500 | I14Zn8H3 | 70.194 | 4 | −132018.87112 | −0.9777 −0.0516 | −0.001 | 0.2547 |
| Our DFT code | r2scan+rvv10 | 500 | I14Zn8H3 | 70.194 | 10 | −132017.85803 |  | 0.066 | 0.1478 |
| Our DFT code | r2scan+rvv10 (spin) | 500 | I14Zn8H3 | 70.194 | 10 | −132018.21070 | −1.0252 −0.1922 | −0.025 | 0.2153 |
| Our DFT code | r2scan+rvv10 | 500 | I14Zn8H2 | 73.119 | 10 | −132004.15818 | −1.8252 1.8746 | −0.049 | 0.0280 |
| Our DFT code | r2scan+rvv10 | 500 | I14Zn8H2 | 73.119 | 4 | −132004.07933 | −1.8208 1.8765 | −0.023 | 0.0486 |
| Our DFT code | r2scan+rvv10 | 500 | I14Zn8H2 | 73.119 | 4 | −132004.07987 | −1.8221 1.8763 | −0.028 | 0.0203 |
| Our DFT code | r2scan+rvv10 | 500 | I14Zn8H2 | 73.119 | 4 | −132004.07950 | −1.8190 1.8798 | −0.026 | 0.0401 |
| Our DFT code | r2scan+rvv10 | 500 | H2 | 975.000 | 1 | −31.80144 | −10.7585 0.1427 | 0.000 | 0.0074 |
